# A search under pressure: Ag4B2OF8

DFT here is VASP in r²SCAN+rVV10.

S183 at 12 GPa, as DFT relaxed it:
P21; a 4.516, b 10.492, c 6.658, α 90.0, β 97.9, γ 90.0
Ag 2a 0.647 0.089 0.411
Ag 2a 0.134 0.215 0.621
Ag 2a 0.832 0.780 0.952
Ag 2a 0.798 0.438 0.776
B 2a 0.631 0.084 0.860
B 2a 0.307 0.907 0.683
O 2a 0.443 0.029 0.694
F 2a 0.317 0.850 0.875
F 2a 0.905 0.024 0.910
F 2a 0.692 0.210 0.798
F 2a 0.011 0.913 0.590
F 2a 0.458 0.822 0.566
F 2a 0.074 0.147 0.291
F 2a 0.488 0.096 0.033
F 2a 0.698 0.897 0.221
Ag has 6 to 9 O/F at 2.23–2.71 Å; B has 4 O/F at 1.38–1.42 Å; Ag–Ag contacts of 2.72 Å.

VASP's OSZICAR for S183 at 12 GPa, and the stress from its OUTCAR, to which the script adds a correction for the finite basis (the Pulay stress):
       N       E                     dE             d eps       ncg     rms          rms(c)
DAV:   1    -0.295520740327E+03   -0.29552E+03   -0.70342E+00 11360   0.164E+01    0.257E+00
DAV:   2    -0.295446877756E+03    0.73863E-01   -0.41716E-01 12064   0.608E+00    0.140E+00
DAV:   3    -0.295439949479E+03    0.69283E-02   -0.92159E-02 12016   0.189E+00    0.651E-01
DAV:   4    -0.295439225594E+03    0.72388E-03   -0.82725E-03 11520   0.806E-01    0.223E-01
DAV:   5    -0.295438994750E+03    0.23084E-03   -0.15059E-03 12744   0.321E-01    0.426E-02
DAV:   6    -0.295439047556E+03   -0.52806E-04   -0.17656E-04 11024   0.117E-01    0.263E-02
DAV:   7    -0.295439071136E+03   -0.23580E-04   -0.13845E-05  6248   0.441E-02    0.758E-03
DAV:   8    -0.295439076043E+03   -0.49074E-05   -0.94514E-06  5440   0.250E-02
   1 F= -.29543908E+03 E0= -.29543908E+03  d E =-.785572E-27
  in kB     112.37579   112.21784   112.34695     0.00000     0.00000    -0.13247
  external pressure =      112.31 kB  Pullay stress =        0.00 kB

S175 at 12 GPa, as DFT relaxed it:
P21; a 5.928, b 6.150, c 8.930, α 90.0, β 107.3, γ 90.0
Ag 2a 0.067 0.257 0.068
Ag 2a 0.189 0.928 0.321
Ag 2a 0.677 0.884 0.319
Ag 2a 0.527 0.649 0.042
B 2a 0.465 0.900 0.662
B 2a 0.050 0.983 0.645
O 2a 0.252 0.014 0.594
F 2a 0.990 0.769 0.658
F 2a 0.354 0.540 0.254
F 2a 0.084 0.076 0.797
F 2a 0.859 0.093 0.542
F 2a 0.461 0.287 0.451
F 2a 0.715 0.415 0.906
F 2a 0.438 0.745 0.772
F 2a 0.182 0.478 0.894
Ag has 7 or 8 O/F at 2.27–2.74 Å; B has 4 O/F at 1.38–1.43 Å.

VASP's OSZICAR for S175 at 12 GPa, and the stress from its OUTCAR, to which the script adds a correction for the finite basis (the Pulay stress):
       N       E                     dE             d eps       ncg     rms          rms(c)
DAV:   1    -0.295429881212E+03   -0.29543E+03   -0.69460E+00 10984   0.161E+01    0.264E+00
DAV:   2    -0.295345548158E+03    0.84333E-01   -0.46201E-01 11104   0.662E+00    0.142E+00
DAV:   3    -0.295337107147E+03    0.84410E-02   -0.94843E-02 11736   0.189E+00    0.669E-01
DAV:   4    -0.295336168905E+03    0.93824E-03   -0.10431E-02 11376   0.826E-01    0.224E-01
DAV:   5    -0.295335827771E+03    0.34113E-03   -0.21512E-03 12128   0.366E-01    0.514E-02
DAV:   6    -0.295335914560E+03   -0.86788E-04   -0.52180E-04 10424   0.190E-01    0.344E-02
DAV:   7    -0.295335937500E+03   -0.22940E-04   -0.42420E-05  8000   0.583E-02    0.145E-02
DAV:   8    -0.295335943198E+03   -0.56974E-05   -0.12002E-05  5272   0.329E-02
   1 F= -.29533594E+03 E0= -.29533594E+03  d E =-.235076E-17
  in kB     112.23919   112.35804   113.06400     0.00000     0.00000    -0.06343
  external pressure =      112.55 kB  Pullay stress =        0.00 kB

S675 at 12 GPa, as DFT relaxed it:
P1; a 6.275, b 6.277, c 8.409, α 82.6, β 82.6, γ 75.1
Ag 0.804 0.380 0.028
Ag 0.222 0.524 0.976
Ag 0.549 0.082 0.977
Ag 0.000 0.939 0.001
Ag 0.767 0.707 0.688
Ag 0.607 0.530 0.326
Ag 0.408 0.310 0.676
Ag 0.253 0.129 0.314
B 0.958 0.202 0.646
B 0.763 0.977 0.360
B 0.271 0.865 0.653
B 0.085 0.653 0.346
O 0.149 0.062 0.577
O 0.916 0.799 0.432
F 0.213 0.494 0.450
F 0.434 0.751 0.544
F 0.601 0.086 0.472
F 0.845 0.356 0.533
F 0.566 0.473 0.830
F 0.181 0.164 0.042
F 0.866 0.138 0.273
F 0.018 0.321 0.761
F 0.000 0.537 0.243
F 0.142 0.715 0.722
F 0.809 0.082 0.731
F 0.649 0.904 0.249
F 0.372 0.909 0.784
F 0.231 0.762 0.241
F 0.783 0.741 0.964
F 0.461 0.354 0.166
Ag has 2 to 9 O/F at 2.11–2.78 Å; B has 4 O/F at 1.39–1.43 Å; Ag–Ag contacts of 2.64–2.75 Å.

VASP's OSZICAR for S675 at 12 GPa, and the stress from its OUTCAR, to which the script adds a correction for the finite basis (the Pulay stress):
       N       E                     dE             d eps       ncg     rms          rms(c)
DAV:   1    -0.295553597364E+03   -0.29555E+03   -0.71734E+00 13408   0.163E+01    0.270E+00
DAV:   2    -0.295462997683E+03    0.90600E-01   -0.49618E-01 13672   0.716E+00    0.143E+00
DAV:   3    -0.295455434738E+03    0.75629E-02   -0.11082E-01 14200   0.206E+00    0.683E-01
DAV:   4    -0.295454755274E+03    0.67946E-03   -0.13047E-02 13136   0.933E-01    0.240E-01
DAV:   5    -0.295454359686E+03    0.39559E-03   -0.23967E-03 15616   0.350E-01    0.522E-02
DAV:   6    -0.295454446285E+03   -0.86599E-04   -0.46235E-04 13720   0.178E-01    0.297E-02
DAV:   7    -0.295454455158E+03   -0.88735E-05   -0.38313E-05  9472   0.608E-02
   1 F= -.29545446E+03 E0= -.29545446E+03  d E =-.200468E-47
  in kB     111.15826   111.36213   111.42723     0.20741    -0.00119     0.14002
  external pressure =      111.32 kB  Pullay stress =        0.00 kB

S1 at 12 GPa, as DFT relaxed it:
P21/m; a 4.137, b 6.994, c 11.270, α 90.0, β 90.3, γ 90.0
Ag 4f 0.955 0.043 0.175
Ag 2c 0.000 0.000 0.500
Ag 2e 0.558 0.750 0.597
B 2e 0.387 0.750 0.333
B 2e 0.450 0.750 0.007
O 2e 0.770 0.250 0.559
F 2e 0.829 0.250 0.764
F 2e 0.569 0.750 0.889
F 4f 0.417 0.084 0.681
F 4f 0.256 0.590 0.020
F 2e 0.042 0.750 0.674
F 2e 0.304 0.250 0.911
Ag has 2 to 7 O/F at 2.10–2.55 Å; B has 4 O/F at 1.37–1.42 Å.

VASP's OSZICAR for S1 at 12 GPa, and the stress from its OUTCAR, to which the script adds a correction for the finite basis (the Pulay stress):
       N       E                     dE             d eps       ncg     rms          rms(c)
DAV:   1    -0.295607047700E+03   -0.29561E+03   -0.71106E+00 12456   0.167E+01    0.262E+00
DAV:   2    -0.295525994000E+03    0.81054E-01   -0.50156E-01 13296   0.649E+00    0.141E+00
DAV:   3    -0.295516801827E+03    0.91922E-02   -0.84485E-02 13376   0.189E+00    0.652E-01
DAV:   4    -0.295515272539E+03    0.15293E-02   -0.93421E-03 13008   0.853E-01    0.213E-01
DAV:   5    -0.295514683888E+03    0.58865E-03   -0.23566E-03 13456   0.379E-01    0.546E-02
DAV:   6    -0.295514696171E+03   -0.12282E-04   -0.87526E-04 12760   0.192E-01    0.387E-02
DAV:   7    -0.295514645977E+03    0.50194E-04   -0.10533E-04 11984   0.106E-01    0.144E-02
DAV:   8    -0.295514629018E+03    0.16959E-04   -0.78616E-05 10920   0.710E-02    0.853E-03
DAV:   9    -0.295514633548E+03   -0.45295E-05   -0.64629E-05 10192   0.495E-02
   1 F= -.29551463E+03 E0= -.29551463E+03  d E =-.501438E-11
  in kB     112.09788   110.43831   111.64119     0.00000     0.00000     1.18260
  external pressure =      111.39 kB  Pullay stress =        0.00 kB

Ag2F at 12 GPa, as DFT relaxed it:
P-3m1; a 2.845, b 2.845, c 5.670, α 90.0, β 90.0, γ 120.0
Ag 2d 0.333 0.667 0.694
F 1a 0.000 0.000 0.000
Ag has 3 F at 2.39 Å; Ag–Ag contacts of 2.74 Å.

VASP's OSZICAR for Ag2F at 12 GPa, and the stress from its OUTCAR, to which the script adds a correction for the finite basis (the Pulay stress):
       N       E                     dE             d eps       ncg     rms          rms(c)
DAV:   1    -0.428098643572E+02   -0.42810E+02   -0.75540E-01 12076   0.128E+01    0.112E+00
DAV:   2    -0.427894126053E+02    0.20452E-01   -0.65581E-02 13224   0.474E+00    0.547E-01
DAV:   3    -0.427887588666E+02    0.65374E-03   -0.42545E-03 12388   0.667E-01    0.266E-01
DAV:   4    -0.427882606237E+02    0.49824E-03   -0.69330E-04 11880   0.409E-01    0.340E-02
DAV:   5    -0.427882474544E+02    0.13169E-04   -0.77035E-05 14772   0.123E-01    0.176E-02
DAV:   6    -0.427882586111E+02   -0.11157E-04   -0.57820E-06 11088   0.426E-02    0.321E-03
DAV:   7    -0.427882567849E+02    0.18262E-05   -0.76428E-07  5396   0.253E-02    0.110E-03
DAV:   8    -0.427882571445E+02   -0.35955E-06   -0.50372E-07  5360   0.746E-03
   1 F= -.42788257E+02 E0= -.42787645E+02  d E =-.122332E-02
  in kB     107.62635   107.62635   109.97848     0.00000     0.00000    -0.00000
  external pressure =      108.41 kB  Pullay stress =        0.00 kB

AgO at 12 GPa, as DFT relaxed it:
P21/c; a 5.425, b 3.153, c 5.582, α 90.0, β 101.1, γ 90.0
Ag 2a 0.000 0.000 0.000
Ag 2d 0.500 0.000 0.500
O 4e 0.736 0.635 0.755
Ag has 4 O at 2.07–2.24 Å.

VASP's OSZICAR for AgO at 12 GPa, and the stress from its OUTCAR, to which the script adds a correction for the finite basis (the Pulay stress):
       N       E                     dE             d eps       ncg     rms          rms(c)
DAV:   1    -0.100353130156E+03   -0.10035E+03   -0.87861E+00 22672   0.540E+01    0.868E+00
DAV:   2    -0.100256035705E+03    0.97094E-01   -0.18166E+01 21032   0.718E+01    0.793E+00
DAV:   3    -0.992446568657E+02    0.10114E+01   -0.20047E+00 21264   0.345E+01    0.205E+00
DAV:   4    -0.992533788965E+02   -0.87220E-02   -0.25190E-01 23809   0.516E+00    0.144E+00
DAV:   5    -0.992377051899E+02    0.15674E-01   -0.25973E-02 26576   0.203E+00    0.839E-01
DAV:   6    -0.992328375315E+02    0.48677E-02   -0.52817E-02 26512   0.351E+00    0.321E-01
DAV:   7    -0.992312903721E+02    0.15472E-02   -0.12431E-02 23433   0.168E+00    0.109E-01
DAV:   8    -0.992313029057E+02   -0.12534E-04   -0.13077E-03 23098   0.468E-01    0.604E-02
DAV:   9    -0.992312605484E+02    0.42357E-04   -0.13481E-04 22280   0.197E-01    0.243E-02
DAV:  10    -0.992312685451E+02   -0.79966E-05   -0.38414E-05 19368   0.566E-02    0.242E-02
DAV:  11    -0.992312676911E+02    0.85399E-06   -0.10065E-05 10657   0.641E-02
   1 F= -.99231268E+02 E0= -.99225118E+02  d E =-.122996E-01
  in kB     112.98532   110.99871   107.85827     0.00000     0.00000    -2.12977
  external pressure =      110.61 kB  Pullay stress =        0.00 kB

AgBF4 at 12 GPa, as DFT relaxed it:
Pnma; a 7.588, b 4.933, c 6.280, α 90.0, β 90.0, γ 90.0
Ag 4c 0.677 0.750 0.679
B 4c 0.924 0.250 0.690
F 4c 0.574 0.250 0.935
F 4c 0.272 0.250 0.932
F 8d 0.422 0.022 0.679
Ag has 10 F at 2.36–2.66 Å; B has 4 F at 1.38–1.39 Å.

VASP's OSZICAR for AgBF4 at 12 GPa, and the stress from its OUTCAR, to which the script adds a correction for the finite basis (the Pulay stress):
       N       E                     dE             d eps       ncg     rms          rms(c)
DAV:   1    -0.208655697434E+03   -0.20866E+03   -0.46967E+00  6278   0.168E+01    0.180E+00
DAV:   2    -0.208623395089E+03    0.32302E-01   -0.27383E-01  7176   0.459E+00    0.104E+00
DAV:   3    -0.208619652344E+03    0.37427E-02   -0.64544E-02  7144   0.154E+00    0.404E-01
DAV:   4    -0.208619491726E+03    0.16062E-03   -0.10754E-02  6920   0.996E-01    0.174E-01
DAV:   5    -0.208619113860E+03    0.37787E-03   -0.14862E-03  7704   0.285E-01    0.323E-02
DAV:   6    -0.208619154014E+03   -0.40154E-04   -0.16645E-04  6648   0.111E-01    0.211E-02
DAV:   7    -0.208619156885E+03   -0.28708E-05   -0.59014E-06  3728   0.312E-02
   1 F= -.20861916E+03 E0= -.20861916E+03  d E =-.103271E-25
  in kB     112.03485   112.63412   112.39184     0.00000     0.00000     0.00000
  external pressure =      112.35 kB  Pullay stress =        0.00 kB
